# Charges and bonding: Fr5Hg, polymorph S6

Calculated with VASP (r²SCAN+rVV10 and r²SCAN).

Fr5Hg is treated as an alloy, with no charges.

Charges and bonding of Fr5Hg in polymorph S6
Structure: S22 (P1), 24 atoms
Method: Bader basins of the density in r²SCAN with rVV10, by critic2

Bader charges (e) and basin volumes (Å³), as each element's mean (± is the change with lighter settings, and at least 0.01)
Fr: +0.11 ± 0.01, volume 101.8, sites from -0.02 to +0.43
Hg: -0.55 ± 0.01, volume 45.0, sites from -0.63 to -0.49

Hirshfeld charges (e), as each element's mean
Fr +0.02, Hg -0.10

Least density on the line between neighbours (e/Å³), as a mean, with their mean distance and the ELF there
Hg–Hg: 0.20 at 3.08 Å, ELF 0.19
Fr–Hg: 0.06 at 3.94 Å, ELF 0.06

Range of the smooth density's electrostatic energy at the nuclei, among each element's sites (eV; not core levels: no exchange, correlation or one-centre terms)
Fr 0.56, Hg 0.04

Wall time and hardware
Rough PBE steps, only to start the orbitals (for the charges), in VASP at 600 eV, 24 atoms of S22 (P1), 15 k-points, 152 bands: 799 s on 16 CPU cores (AMD EPYC)
r²SCAN+rVV10, self-consistent (for the charges), in VASP at 600 eV, 24 atoms of S22 (P1), 15 k-points, 152 bands: 1949 s on 16 CPU cores (AMD EPYC)
r²SCAN+rVV10, ELF of converged orbitals (for the charges), in VASP at 600 eV, 24 atoms of S22 (P1), 15 k-points, 152 bands: 37 s on 16 CPU cores (AMD EPYC)
Rough PBE steps, only to start the orbitals (for the charges' error bars), in VASP at 500 eV, 24 atoms of S22 (P1), 8 k-points, 152 bands: 437 s on 16 CPU cores (Intel(R) Xeon(R) Processor @ 2.80GHz)
r²SCAN, self-consistent (for the charges' error bars), in VASP at 500 eV, 24 atoms of S22 (P1), 8 k-points, 152 bands: 1115 s on 16 CPU cores (Intel(R) Xeon(R) Processor @ 2.80GHz)
Bader basins in critic2, 24 atoms of S22 (P1), grid 80×144×640: 24.2 s with 16 CPU threads (AMD EPYC)
Hirshfeld charges in critic2, 24 atoms of S22 (P1), grid 80×144×640: 40.5 s with 16 CPU threads (AMD EPYC)
